# A search for the whole electrode reaction for S2: Ca2Hf3Se8S24

Its self-consistent runs, the preliminary ones and those for corrections included. Energies and band edges depend on the cutoff and k-points, and different programs and functionals share no zero
| Program | Functional | Cutoff (eV) | Cell | Å³/atom | k-points | Energy (eV) | Pressure (GPa) | Largest force (eV/Å) |
| --- | --- | --- | --- | --- | --- | --- | --- | --- |
| VASP | r2scan+rvv10 (spin) | 500 | Ca1S1 | 23.207 | 10 | −24.48434 |  | 0.0000 |
| VASP | r2scan+rvv10 | 600 | Ca1S1 | 22.828 | 8 | −24.48378 | −0.006 | 0.0000 |
| VASP | r2scan+rvv10 | 600 | Ca1S1 | 22.828 | 22 | −24.49353 | −0.056 | 0.0000 |
| VASP | r2scan+rvv10 (spin) | 500 | Hf2S6 | 21.549 | 14 | −153.12421 |  | 0.0966 |
| VASP | r2scan+rvv10 | 600 | Hf2S6 | 20.275 | 8 | −153.22002 | −0.002 | 0.0038 |
| VASP | r2scan+rvv10 | 600 | Hf2S6 | 20.275 | 40 | −153.18773 | 0.137 | 0.1270 |
| VASP | r2scan+rvv10 (spin) | 500 | Li2S1 | 15.193 | 10 | −20.48585 |  | 0.0000 |
| VASP | r2scan+rvv10 | 600 | Li2S1 | 15.218 | 8 | −20.48852 | 0.004 | 0.0000 |
| VASP | r2scan+rvv10 | 600 | Li2S1 | 15.218 | 22 | −20.49586 | −0.152 | 0.0000 |
| VASP | r2scan+rvv10 (spin) | 500 | Li2Se1 | 17.959 | 10 | −26.54861 |  | 0.0000 |
| VASP | r2scan+rvv10 | 600 | Li2Se1 | 17.710 | 8 | −26.54874 | −0.004 | 0.0000 |
| VASP | r2scan+rvv10 | 600 | Li2Se1 | 17.710 | 20 | −26.55889 | −0.231 | 0.0000 |
| VASP | r2scan+rvv10 (spin) | 500 | Li4Hf2S6 | 17.719 | 10 | −179.25760 |  | 0.1217 |
| VASP | r2scan+rvv10 | 600 | Li4Hf2S6 | 17.495 | 10 | −179.29589 | 0.043 | 0.0224 |
| VASP | r2scan+rvv10 | 600 | Li4Hf2S6 | 17.495 | 33 | −179.29790 | 0.098 | 0.0210 |
